# Thermal conductivity of the lattice: Yb2Os3S8O24, polymorph S5

The nominal charges in Yb2Os3S8O24 are Yb +2, Os +4, S +4 and O -2.

Thermal conductivity of the lattice of polymorph S5, from three-phonon and isotope scattering in the learned potential (phono3py, relaxation times, with the terms between branches)
| T (K) | Mean over directions (W/(m K)) | Share from coherence between branches |
| --- | --- | --- |
| 100 | 1.92 | 4% |
| 200 | 0.996 | 17% |
| 300 | 0.771 | 30% |
| 600 | 0.620 | 55% |
| 900 | 0.597 | 69% |

At 300 K, in W/(m K)
| Mean | Error bar | Along a | Along b | Along c | Mean with 30 nm grains |
| --- | --- | --- | --- | --- | --- |
| 0.8 | ±0.3 | 0.841 | 0.844 | 0.593 | 0.599 |

Sources of the error bar of S5, added in quadrature
| Source | Arithmetic | Change (W/(m K)) |
| --- | --- | --- |
| Mesh, carried on to an endless one | (0.771 − 0.664)/(∛(125/48) − 1) | 0.285 |
| Range of the constants | 0.631 − 0.664 | −0.033 |

Diffusivity κ/C and effusivity √(κC) of S5, from the mean conductivity and the harmonic heat capacity
| T (K) | κ (W/(m K)) | C (MJ/(m³ K)) | Diffusivity (mm²/s) | Effusivity (W √s/(m² K)) |
| --- | --- | --- | --- | --- |
| 100 | 1.92 | 0.869 | 2.21 | 1290 |
| 300 | 0.771 | 1.89 | 0.408 | 1210 |
| 600 | 0.620 | 2.48 | 0.250 | 1240 |

The modes of S5 at 300 K, with medians weighted by the heat carried as particles
| Median frequency (THz) | Speed (km/s) | Lifetime (ps) | Mean free path (nm) |
| --- | --- | --- | --- |
| 1.1 | 1.77 | 7.0 | 13 |

Anharmonicity of S5
| T (K) | Width ÷ frequency, capped at 100%, mean by heat capacity | Heat capacity in overdamped modes | Anharmonic share of the rms force |
| --- | --- | --- | --- |
| 100 | 0.9% | 0.0% | 19% |
| 300 | 2.4% | 0.0% | 25% |
| 600 | 4.2% | 0.0% | 34% |

Limits and warnings
The bar is the mean's alone, and covers the mesh and the range of the third-order constants, but those constants weren't tested against DFT for S5. It doesn't cover the harmonic supercell's size, four-phonon scattering, the shift of frequencies with temperature or defects, which may matter more.
In S5 a coarser mesh changes the value at 300 K by −14%, so it isn't converged to better than that.
This is the lattice's part alone. If it is a metal, as in the DFT that relaxed it, the electrons carry heat too and scatter the phonons, and both are left out.
The potential has no spins, so magnetic order, its heat capacity and its coupling to the lattice are left out.
No separate long-range electric term is added to the phonons, so the splitting of longitudinal from transverse optical modes is missing at Γ and rough near it.
The values are for a perfect crystal, and assume that the phase survives at each temperature.

Wall time and hardware
The test of anharmonicity, the third-order constants and phono3py's three runs, in the learned potential, for S5 (37 atoms in the cell): 634 s on one H100 and 20 CPU cores, both shared with up to five other calculations.


